# Phonons of Cu in DFT: CsZnCuF4

Calculated with VASP (r²SCAN+rVV10) and phonopy.

## The displacements

| Run | Atom | Displacement (Å) | Energy above the undisplaced cell (meV) | Restoring force over displacement (eV/Å²) | Electronic steps |
| --- | --- | --- | --- | --- | --- |
| 1 | Cu 1 | 0.0000 0.0141 0.0141 | 1.58 | 7.936 | 13 |
| 2 | Cu 1 | 0.0000 −0.0141 −0.0141 | 1.58 | 7.935 | 13 |

## The run that the report quotes

```
DAV:   7    -0.284762368332E+03   -0.50595E-04   -0.25356E-04 12124   0.151E-01    0.307E-01
DAV:   8    -0.284762402413E+03   -0.34081E-04   -0.25995E-04 11364   0.131E-01    0.179E-01
DAV:   9    -0.284762399841E+03    0.25720E-05   -0.14604E-04 11484   0.113E-01    0.107E-01
DAV:  10    -0.284762398201E+03    0.16405E-05   -0.59515E-05 11156   0.650E-02    0.612E-02
DAV:  11    -0.284762396003E+03    0.21975E-05   -0.24718E-05 13492   0.451E-02    0.223E-02
DAV:  12    -0.284762396094E+03   -0.90775E-07   -0.81115E-06 10308   0.241E-02    0.936E-03
DAV:  13    -0.284762395694E+03    0.39986E-06   -0.11533E-06  5356   0.103E-02
   1 F= -.28476240E+03 E0= -.28474187E+03  d E =-.410434E-01
```

```
  FREE ENERGIE OF THE ION-ELECTRON SYSTEM (eV)
  ---------------------------------------------------
  free  energy   TOTEN  =      -284.76239569 eV

  energy  without entropy=     -284.72135234  energy(sigma->0) =     -284.74187401
 POSITION                                       TOTAL-FORCE (eV/Angst)
 -----------------------------------------------------------------------------------
      0.00000      0.01414      0.01414         0.000000     -0.112228     -0.112228
      0.00000      1.78035      1.78035         0.000000      0.031153      0.031153
      0.00000      3.56071      3.56071         0.000000      0.027953      0.027953
      1.78035      0.00000      1.78035         0.016098     -0.001372      0.014127
      1.78035      1.78035      3.56071         0.000089      0.001539      0.001386
      1.78035      3.56071      5.34106        -0.015254      0.013506     -0.001137
      3.56071      0.00000      3.56071         0.015254     -0.001137      0.013506
      3.56071      1.78035      5.34106        -0.016098      0.014127     -0.001372
      3.56071      3.56071      7.12141        -0.000089      0.001386      0.001539
      1.78035      1.78035      0.00000         0.016098      0.014127     -0.001372
      1.78035      3.56071      1.78035         0.000089      0.001386      0.001539
      1.78035      5.34106      3.56071        -0.015254     -0.001137      0.013506
      3.56071      1.78035      1.78035         0.000863      0.000622      0.000622
      3.56071      3.56071      3.56071        -0.000990      0.000443      0.000443
      3.56071      5.34106      5.34106        -0.000137     -0.000726     -0.000726
      5.34106      1.78035      3.56071         0.000000     -0.001916     -0.001784
      5.34106      3.56071      5.34106         0.000000      0.000622     -0.000747
      5.34106      5.34106      7.12141         0.000000     -0.000713      0.000886
      3.56071      3.56071      0.00000         0.015254      0.013506     -0.001137
      3.56071      5.34106      1.78035        -0.016098     -0.001372      0.014127
      3.56071      7.12141      3.56071        -0.000089      0.001539      0.001386
      5.34106      3.56071      1.78035         0.000000     -0.001784     -0.001916
      5.34106      5.34106      3.56071         0.000000     -0.000747      0.000622
      5.34106      7.12141      5.34106        -0.000000      0.000886     -0.000713
      7.12141      3.56071      3.56071         0.000990      0.000443      0.000443
      7.12141      5.34106      5.34106         0.000137     -0.000726     -0.000726
      7.12141      7.12141      7.12141        -0.000863      0.000622      0.000622
 -----------------------------------------------------------------------------------
    total drift:                                0.000002     -0.000873     -0.000873
```

## Frequencies at the wave vectors that the supercell holds, in THz

(0.000, 0.000, 0.333): 3.16 3.16 7.04

(0.000, 0.333, −0.333): 4.60 6.66 6.73

(−0.333, 0.000, −0.333): 4.79 4.79 6.98
